# Thermodynamic integration for S5: MgAlAt5

Its self-consistent runs, the preliminary ones and those for corrections included. Energies and band edges depend on the cutoff and k-points, and different programs and functionals share no zero
| Program | Functional | Cutoff (eV) | Cell | Å³/atom | k-points | Energy (eV) | Pressure (GPa) | Largest force (eV/Å) |
| --- | --- | --- | --- | --- | --- | --- | --- | --- |
| VASP | r2scan+rvv10 | 600 | Mg4Al4At20 | 41.187 | 6 | −1246.27543 | −0.052 | 0.0326 |
| VASP | r2scan+rvv10 | 600 | Mg8Al8At40 | 62.564 | 3 | −2479.32963 | −0.299 | 1.9046 |
| VASP | r2scan+rvv10 | 600 | Mg8Al8At40 | 53.559 | 3 | −2482.00656 | −0.896 | 2.2595 |
| VASP | r2scan+rvv10 | 600 | Mg4Al4At20 | 59.439 | 3 | −1237.20001 | −0.814 | 2.1346 |
| VASP | r2scan+rvv10 | 600 | Mg8Al8At40 | 41.910 | 2 | −2490.05589 | −0.098 | 0.9559 |
| VASP | r2scan+rvv10 | 600 | Mg8Al8At40 | 44.832 | 3 | −2486.38641 | −0.026 | 2.3466 |
| VASP | r2scan+rvv10 | 600 | Mg8Al8At40 | 64.456 | 3 | −2478.35064 | −0.134 | 2.0322 |
| VASP | r2scan+rvv10 | 600 | Mg4Al4At20 | 49.025 | 3 | −1242.54487 | −0.717 | 2.0275 |
| VASP | r2scan+rvv10 | 600 | Mg8Al8At40 | 47.330 | 2 | −2485.75152 | −0.480 | 2.0298 |
| VASP | r2scan+rvv10 | 600 | Mg8Al8At40 | 83.221 | 3 | −2473.44850 | −0.533 | 2.1434 |
| VASP | r2scan+rvv10 | 600 | Mg8Al8At40 | 46.771 | 3 | −2486.83724 | −0.879 | 1.6562 |
| VASP | r2scan+rvv10 | 600 | Mg4Al4At20 | 42.085 | 3 | −1245.09381 | 0.063 | 1.0066 |
| VASP | r2scan+rvv10 | 600 | Mg8Al8At40 | 43.349 | 2 | −2488.02512 | −0.306 | 1.6869 |
| VASP | r2scan+rvv10 | 600 | Mg8Al8At40 | 70.011 | 3 | −2475.39182 | −0.554 | 3.6571 |
